# A search for the full decomposition for F1-1: Ta5Sb4As5Se8N18

Its self-consistent runs, the preliminary ones and those for corrections included. Energies and band edges depend on the cutoff and k-points, and different programs and functionals share no zero
| Program | Functional | Cutoff (eV) | Cell | Å³/atom | k-points | Energy (eV) | Pressure (GPa) | Largest force (eV/Å) |
| --- | --- | --- | --- | --- | --- | --- | --- | --- |
| VASP | r2scan+rvv10 (spin) | 500 | N4 | 22.291 | 15 | −36.05273 |  | 0.8849 |
| VASP | r2scan+rvv10 | 600 | N4 | 20.298 | 9 | −36.10098 | 0.019 | 0.0264 |
| VASP | r2scan+rvv10 | 600 | N4 | 20.013 | 9 | −36.10137 | 0.050 | 0.0315 |
| VASP | r2scan+rvv10 | 600 | N4 | 20.013 | 39 | −36.10162 | −0.013 | 0.0309 |
| VASP | r2scan+rvv10 (spin) | 500 | As8Se12 | 28.548 | 6 | −286.93669 |  | 0.0771 |
| VASP | r2scan+rvv10 | 600 | As8Se12 | 26.401 | 4 | −287.04449 | 0.012 | 0.0068 |
| VASP | r2scan+rvv10 | 600 | As8Se12 | 26.401 | 17 | −287.13585 | −0.040 | 0.0973 |
| VASP | r2scan+rvv10 (spin) | 500 | Ta6N10 | 12.748 | 11 | −415.10349 |  | 0.1757 |
| VASP | r2scan+rvv10 | 600 | Ta6N10 | 12.735 | 8 | −415.10225 | 0.034 | 0.0127 |
| VASP | r2scan+rvv10 | 600 | Ta6N10 | 12.735 | 28 | −415.14950 | −0.035 | 0.0281 |
| VASP | r2scan+rvv10 (spin) | 500 | Sb8Se12 | 29.116 | 8 | −378.35969 |  | 0.1003 |
| VASP | r2scan+rvv10 | 600 | Sb8Se12 | 28.109 | 4 | −378.30953 | −0.009 | 0.0081 |
| VASP | r2scan+rvv10 | 600 | Sb8Se12 | 28.109 | 15 | −378.35303 | −0.009 | 0.0718 |
| VASP | r2scan+rvv10 (spin) | 500 | Sb1As1 | 26.596 | 16 | −39.74676 |  | 0.1597 |
| VASP | r2scan+rvv10 | 600 | Sb1As1 | 26.088 | 16 | −39.75514 | −0.038 | 0.0094 |
| VASP | r2scan+rvv10 | 600 | Sb1As1 | 26.088 | 49 | −39.65533 | −0.219 | 0.0891 |
| VASP | r2scan+rvv10 (spin) | 500 | Ta2As4 | 18.098 | 18 | −162.04395 |  | 0.1600 |
| VASP | r2scan+rvv10 | 600 | Ta2As4 | 17.875 | 25 | −162.05212 | 0.047 | 0.0117 |
| VASP | r2scan+rvv10 | 600 | Ta2As4 | 17.875 | 73 | −162.05991 | 0.024 | 0.0553 |
| VASP | r2scan+rvv10 (spin) | 500 | Ta2As4 | 17.875 | 69 | −162.04570 |  | 0.0613 |
| VASP | r2scan+rvv10 | 500 | Ta2As4 | 17.875 | 69 | −162.04570 |  | 0.0603 |
| VASP | r2scan+rvv10 | 600 | Ta2As4 | 17.875 | 134 | −162.05796 | 0.029 | 0.0609 |
| VASP | r2scan+rvv10 (spin) | 500 | Ta2Se4 | 23.401 | 12 | −163.64296 |  | 0.1559 |
| VASP | r2scan+rvv10 (spin) | 600 | Ta2Se4 | 22.346 | 14 | −163.70157 | −0.037 | 0.0081 |
| VASP | r2scan+rvv10 | 500 | Ta2Se4 | 22.346 | 24 | −163.63131 |  | 0.0407 |
| VASP | r2scan+rvv10 (spin) | 500 | Ta2Se4 | 22.346 | 24 | −163.68170 |  | 0.0607 |
| VASP | r2scan+rvv10 (spin) | 500 | Ta2Se4 | 22.346 | 24 | −163.67860 |  | 0.0432 |
| VASP | r2scan+rvv10 (spin) | 500 | Ta4Se8 | 22.346 | 36 | −327.29229 |  | 0.0303 |
| VASP | r2scan+rvv10 (spin) | 500 | Ta2Se4 | 22.346 | 28 | −163.67093 |  | 0.0516 |
| VASP | r2scan+rvv10 (spin) | 600 | Ta2Se4 | 22.346 | 38 | −163.68640 | 0.311 | 0.0377 |
